# Thermal conductivity of the lattice: KAsPo3, polymorph S7

The DFT runs are in VASP (r²SCAN+rVV10).

The nominal charges in KAsPo3 are K +1, As +5 and Po -2.

Thermal conductivity of the lattice of polymorph S7, from three-phonon and isotope scattering in PET-MAD (phono3py, relaxation times, with the terms between branches)
| T (K) | Mean over directions (W/(m K)) | Share from coherence between branches |
| --- | --- | --- |
| 100 | 0.416 | 26% |
| 200 | 0.280 | 44% |
| 300 | 0.231 | 55% |
| 600 | 0.177 | 70% |
| 900 | 0.154 | 77% |

At 300 K, in W/(m K)
| Mean | Error bar | Along a | Along b | Along c | Mean with 30 nm grains |
| --- | --- | --- | --- | --- | --- |
| 0.23 | ±0.15 | 0.236 | 0.217 | 0.258 | 0.224 |

Sources of the error bar of S7, added in quadrature
| Source | Arithmetic | Change (W/(m K)) |
| --- | --- | --- |
| Mesh, carried on to an endless one | (0.231 − 0.229)/(∛(1056/360) − 1) | 0.005 |
| Range of the constants | 0.381 − 0.229 | 0.152 |
| The potential against DFT, in the particle part | 0.104 × (0.84²/0.90^3.5 − 1) | 0.002 |
| The potential against DFT, in the coherence | 0.127 × (1/√0.90 − 1) | 0.007 |

Diffusivity κ/C and effusivity √(κC) of S7, from the mean conductivity and the harmonic heat capacity
| T (K) | κ (W/(m K)) | C (MJ/(m³ K)) | Diffusivity (mm²/s) | Effusivity (W √s/(m² K)) |
| --- | --- | --- | --- | --- |
| 100 | 0.416 | 0.922 | 0.452 | 620 |
| 300 | 0.231 | 1.03 | 0.224 | 490 |
| 600 | 0.177 | 1.04 | 0.169 | 430 |

The modes of S7 at 300 K, with medians weighted by the heat carried as particles
| Median frequency (THz) | Speed (km/s) | Lifetime (ps) | Mean free path (nm) |
| --- | --- | --- | --- |
| 0.7 | 1.19 | 0.86 | 1.0 |

Anharmonicity of S7
| T (K) | Width ÷ frequency, capped at 100%, mean by heat capacity | Heat capacity in overdamped modes | Anharmonic share of the rms force |
| --- | --- | --- | --- |
| 100 | 6.5% | 0.1% | 24% |
| 300 | 17.5% | 1.7% | 41% |
| 600 | 32.0% | 5.0% | 60% |

The potential's forces over r²SCAN+rVV10's, in a shaken cell of S7
| Part | Ratio | Rms miss |
| --- | --- | --- |
| Harmonic | 0.90 | 13% |
| Anharmonic | 0.84 | 21% |

Limits and warnings
The bar is the mean's alone, and covers the mesh and the range of the third-order constants, and the potential's difference from DFT. It doesn't cover the harmonic supercell's size, four-phonon scattering, the shift of frequencies with temperature or defects, which may matter more. The values along a, b and c understate the anisotropy: on the same mesh the principal values of S7 at 300 K are 0.139, 0.230 and 0.325 W/(m K).
In S7 a shorter range for the third-order constants changes the value by 66%, so it isn't converged in that range.
In S7 the modes' widths at 300 K average 18% of their frequencies, counting none as over 100%, and modes wider than their frequency hold 1.7% of the heat capacity. The theory takes the widths to be small, so the value is far rougher than its bar.
This is the lattice's part alone. If it is a metal, as in the DFT that relaxed it, the electrons carry heat too and scatter the phonons, and both are left out.
With the force constants interpolated between the supercell's own wave vectors, S7 has imaginary modes down to 0.47i THz, which are left out of any sum that meets them. At q = (1/2, 0, 0) in the conventional cell's reciprocal axes, interpolation gives 0.47i THz, and a supercell that holds that wave vector gives 0.14 THz. So that mode is an artefact of the interpolation. False softness tends to overstate the atoms' thermal motion, and makes other values that hang on the lowest modes less sure.
In S7 41% of the rms force at 300 K isn't harmonic, so its values at that temperature and above are rough.
No separate long-range electric term is added to the phonons, so the splitting of longitudinal from transverse optical modes is missing at Γ and rough near it.
The values are for a perfect crystal, and assume that the phase survives at each temperature.

Potential
The potential here is PET-MAD (pet-mad-s v1.6.0), an open one that learned r²SCAN and covers these elements. It has no spin–orbit coupling, and no bar covers that. Po is given a mass of 208.98, and the heat and damage of radioactive decay are left out.

Wall time and hardware
The test of anharmonicity, the third-order constants and phono3py's three runs, in PET-MAD, for S7 (10 atoms in the cell): 562 s on 60 CPU cores, of which the potential used 32.
Three self-consistent points with forces in r²SCAN+rVV10 (VASP, without symmetry), for S7 (20 atoms in the cell): 46 min on 16 CPU cores.


